# The study of a defect in HSE06 for S64: NaLi6Cr8CuO28

Its self-consistent runs, the preliminary ones and those for corrections included. Energies and band edges depend on the cutoff and k-points, and different programs and functionals share no zero. A gap that is reported also takes in k-points off these meshes
| Program | Functional | Cutoff (eV) | Cell | Å³/atom | k-points | Energy (eV) | Band edges on its mesh (eV) | Pressure (GPa) | Largest force (eV/Å) |
| --- | --- | --- | --- | --- | --- | --- | --- | --- | --- |
| Our DFT code | r2scan+rvv10 | 500 | Na1Li6Cu1Cr8O28 | 12.801 | 14 | −52326.89210 | 4.0230 4.9797 | −0.183 | 0.0870 |
| Our DFT code | r2scan+rvv10 | 500 | Na1Li6Cu1Cr8O28 | 12.778 | 19 | −52326.89354 | 4.0496 4.9763 | 0.011 | 0.0092 |
| Our DFT code | r2scan+rvv10 | 500 | Na1Li6Cu1Cr8O28 | 12.778 | 52 | −52326.89353 | 4.0542 4.9703 | 0.011 | 0.0092 |
| Our DFT code | r2scan+rvv10 | 500 | Na1Li6Cu1Cr8O28 | 12.778 | 38 | −52326.89354 | 4.0542 4.9703 | 0.011 | 0.0092 |
| Our DFT code | r2scan (the frozen core as stored) | 500 | Na1Li6Cu1Cr8O28 | 12.778 | 14 | −52344.15198 | 4.0533 5.0101 | 0.793 | 0.0507 |
| Our DFT code | r2scan (the frozen core as stored) | 500 | Na1Li6Cu1Cr8O28 | 12.778 | 38 | −52344.15197 | 4.0626 4.9799 | 0.793 | 0.0507 |
| Our DFT code | r2scan (the frozen core as stored) | 500 | Na1Li6Cu1Cr8O28 | 12.778 | 38 | −52344.15197 | 4.0626 4.9799 |  |  |
| Our DFT code | hse06 (the frozen core as stored) | 500 | Na1Li6Cu1Cr8O28 | 12.778 | 7 | −52233.72834 | 3.7474 5.3694 |  |  |
| Our DFT code | r2scan (the frozen core as stored) | 500 | Na1Li6Cu1Cr8O28 | 12.778 | 19 | −52344.15197 | 4.0581 4.9858 | 0.793 | 0.0507 |
| VASP | r2scan | 420 | Na1Li6Cu1Cr8O28 | 12.778 | 19 | −401.82915 |  | −1.500 | 0.2119 |
| VASP | r2scan+rvv10 | 420 | Na1Li6Cu1Cr8O28 | 12.778 | 19 | −392.09915 |  | −2.288 | 0.2587 |
| Our DFT code | r2scan | 500 | Na1Li6Cu1Cr8O28 | 12.778 | 14 | −52344.12887 | 4.0552 5.0127 | 0.824 | 0.0447 |
| Our DFT code | r2scan | 500 | Na1Li6Cu1Cr8O28 | 12.778 | 38 | −52344.12885 | 4.0646 4.9825 | 0.824 | 0.0447 |
| Our DFT code | r2scan | 500 | Na1Li6Cu1Cr8O28 | 12.778 | 26 | −52344.12884 | 4.0646 4.9825 |  |  |

Its other runs
| Program | Run | Functional | Cutoff or basis | Atoms | k-mesh | Charge | Energy (eV) | Levels round the gap (eV) |
| --- | --- | --- | --- | --- | --- | --- | --- | --- |
| VASP | supercell | pbesol | 300 eV | 88 | one point |  | −638.36694 | 1.852 1.894 2.804 2.820 |
| VASP | supercell | pbesol | 300 eV | 87 | one point | -1 | −630.25722 | 1.770 1.861 2.698 2.756 |
| VASP | supercell | pbesol | 300 eV | 87 | one point | -1 | −630.25443 | 1.763 1.893 2.720 2.774 |
| VASP | supercell | pbesol | 300 eV | 87 | one point | -1 | −630.19438 | 1.741 1.839 2.706 2.745 |
| VASP | supercell | pbesol | 300 eV | 87 | one point | +1 | −633.43729 | 0.796 1.273 1.341 2.633 |
| VASP | supercell | pbesol | 300 eV | 87 | one point | +1 | −633.44000 | 0.798 1.282 1.349 2.639 |
| VASP | supercell | pbesol | 300 eV | 87 | one point | +1 | −633.44643 | 0.800 1.280 1.345 2.637 |
| VASP | supercell | pbesol | 300 eV | 87 | one point |  | −632.08556 | 1.239 1.416 2.690 2.721; 1.166 1.711 1.767 2.700 |
| VASP | supercell | pbesol | 300 eV | 87 | one point |  | −632.08747 | 1.228 1.417 2.689 2.720; 1.172 1.706 1.764 2.698 |
| VASP | supercell | r2scan+rvv10 | 420 eV | 88 | one point |  | −784.25017 | 1.480 1.515 2.516 2.548 |
| VASP | supercell | r2scan+rvv10 | 420 eV | 87 | one point | -1 | −775.96895 | 1.382 1.521 2.430 2.482 |
| VASP | supercell distorted for a carrier | pbesol | 300 eV | 87 | one point | -1 | −630.15579 | 1.724 2.122 2.692 2.752 |
| VASP | supercell distorted for a carrier | pbesol | 300 eV | 87 | one point | -1 | −630.17857 | 1.726 2.091 2.696 2.757 |
| VASP | supercell distorted for a carrier | pbesol | 300 eV | 87 | one point | -1 | −630.16359 | 1.724 2.112 2.692 2.753 |
| VASP | supercell distorted for a carrier | pbesol | 300 eV | 87 | one point | -1 | −630.19131 | 1.733 2.071 2.701 2.761 |
| VASP | supercell distorted for a carrier | pbesol | 300 eV | 87 | one point | -1 | −630.14317 | 1.721 2.130 2.689 2.751 |
| VASP | supercell distorted for a carrier | r2scan+rvv10 | 420 eV | 87 | one point | -1 | −775.85256 | 1.335 1.794 2.391 2.453 |
| VASP | supercell | pbesol | 300 eV | 87 | one point | -1 | −630.26249 | 1.766 1.904 2.720 2.775 |
| VASP | supercell | hse06 | 420 eV | 87 | one point | -1 | −767.30954 | 1.095 1.237 2.812 2.894 |
| VASP | supercell | hse06 | 420 eV | 88 | one point |  | −775.07648 | 1.202 1.240 2.909 2.943 |
| VASP | supercell | hse06 | 420 eV | 87 | one point |  | −769.57473 | −0.474 −0.256 2.745 2.835; −0.145 1.598 2.370 2.715 |
